# A search for the full decomposition for F3-1: Sr5Ti9Hg3PbO27

Its self-consistent runs, the preliminary ones and those for corrections included. Energies and band edges depend on the cutoff and k-points, and different programs and functionals share no zero
| Program | Functional | Cutoff (eV) | Cell | Å³/atom | k-points | Energy (eV) | Pressure (GPa) | Largest force (eV/Å) |
| --- | --- | --- | --- | --- | --- | --- | --- | --- |
| VASP | r2scan+rvv10 (spin) | 500 | Hg4O4 | 16.745 | 16 | −221.33204 |  | 0.0650 |
| VASP | r2scan+rvv10 | 600 | Hg4O4 | 16.084 | 10 | −221.40338 | 0.040 | 0.0021 |
| VASP | r2scan+rvv10 | 600 | Hg4O4 | 16.084 | 36 | −221.39152 | 0.082 | 0.0040 |
| VASP | r2scan+rvv10 (spin) | 500 | Ti4O8 | 10.222 | 16 | −146.40333 |  | 0.0331 |
| VASP | r2scan+rvv10 | 600 | Ti4O8 | 10.145 | 12 | −146.45188 | 0.024 | 0.0081 |
| VASP | r2scan+rvv10 | 600 | Ti4O8 | 10.145 | 39 | −146.45347 | 0.033 | 0.0082 |
| VASP | r2scan+rvv10 (spin) | 500 | Ti6Pb2O14 | 12.158 | 10 | −348.07839 |  | 0.0840 |
| VASP | r2scan+rvv10 | 600 | Ti6Pb2O14 | 12.046 | 6 | −348.16093 | 0.039 | 0.0186 |
| VASP | r2scan+rvv10 | 600 | Ti6Pb2O14 | 12.046 | 28 | −348.16298 | 0.028 | 0.0180 |
| VASP | r2scan+rvv10 (spin) | 500 | Sr2Ti2O6 | 11.924 | 12 | −138.81966 |  | 0.0113 |
| VASP | r2scan+rvv10 | 600 | Sr2Ti2O6 | 11.824 | 6 | −138.82497 | 0.016 | 0.0024 |
| VASP | r2scan+rvv10 | 600 | Sr2Ti2O6 | 11.824 | 27 | −138.84486 | −0.049 | 0.0079 |
| VASP | r2scan+rvv10 (spin) | 500 | Ti2O4 | 10.403 | 15 | −73.14892 |  | 0.0108 |
| VASP | r2scan+rvv10 | 600 | Ti2O4 | 10.331 | 12 | −73.17050 | 0.100 | 0.0048 |
| VASP | r2scan+rvv10 | 600 | Ti2O4 | 10.331 | 42 | −73.17343 | 0.074 | 0.0068 |
| VASP | r2scan+rvv10 (spin) | 500 | Sr1Hg1 | 31.216 | 10 | −69.44808 |  | 0.0000 |
| VASP | r2scan+rvv10 | 600 | Sr1Hg1 | 30.596 | 28 | −69.43379 | −0.022 | 0.0000 |
| VASP | r2scan+rvv10 (spin) | 500 | Sr1Hg1 | 30.596 | 40 | −69.41326 |  | 0.0000 |
| VASP | r2scan+rvv10 | 500 | Sr1Hg1 | 30.596 | 40 | −69.41326 |  | 0.0000 |
| VASP | r2scan+rvv10 | 600 | Sr1Hg1 | 30.596 | 85 | −69.42537 | −0.102 | 0.0000 |
| VASP | r2scan+rvv10 (spin) | 500 | Sr8Pb4 | 39.045 | 6 | −387.19133 |  | 0.0596 |
| VASP | r2scan+rvv10 | 600 | Sr8Pb4 | 38.296 | 6 | −387.22299 | −0.006 | 0.0077 |
| VASP | r2scan+rvv10 | 600 | Sr8Pb4 | 38.296 | 16 | −387.31960 | 0.034 | 0.0146 |
